# Excerpts of the magnetic runs: YbUCr2Se6 (part 1 of 2)

The nominal charges in YbUCr2Se6 are Yb +3, U +3, Cr +3 and Se -2.

Starting structure, polymorph F1 (state F1-4), whose run in r²SCAN+rVV10 took no ionic step
atoms  volume (Å³ an atom)
60     21.725

Our DFT code, linear response in r²SCAN+U, polymorph F1, in a first state, with U in = Cr 4.0 eV, U 4.0 eV, Yb 4.0 eV, cell repeated 1×1×1
Crystal: 60 atoms, lattice volume = 1303.494 Å³
The response gave no U.

Our DFT code, linear response in r²SCAN+U, polymorph F1, in the lowest state of the search below, with U in = Cr 4.0 eV, U 4.0 eV, Yb 4.0 eV, cell repeated 1×1×1
Crystal: 60 atoms, lattice volume = 1303.494 Å³
The response gave no U.

U by element, polymorph F1. The U used comes from the state before the last search, as the mean over that element's sites, and the last column is how far it moves when recalculated in that search's lowest state
element  U used (eV)  from                           change (eV)
Cr       4.0          not calculated: a trial value  no usable value
U        4.0          not calculated: a trial value  no usable value
Yb       4.0          not calculated: a trial value  no usable value

Occupation-matrix control in r²SCAN+U, polymorph F1, Cr with 3 electrons: 12 of 12 starts converged (the shell has 10 high-spin fillings), and the lowest 10 are listed. Heights are counted from the state that the search began with, which lies below them all
start                  above lowest (eV an ion)  gap (eV)  moments (μB)
↑ xz yz x2-y2, ↓ none  0.0020                    0.00      Cr |m| 3.39 to 3.46 Se |m| 0.20 to 0.26 Yb |m| 0.57 to 0.66 U |m| 2.54 to 2.57
↑ z2 yz x2-y2, ↓ none  0.0044                    0.00      Cr |m| 3.39 to 3.46 Se |m| 0.20 to 0.26 Yb |m| 0.59 to 0.66 U |m| 2.53 to 2.57
↑ xz yz xy, ↓ none     0.0072                    0.00      Cr |m| 3.38 to 3.46 Se |m| 0.18 to 0.26 Yb |m| 0.56 to 0.67 U |m| 2.54 to 2.57
↑ xz x2-y2 xy, ↓ none  0.0084                    0.00      Cr |m| 3.38 to 3.46 Se |m| 0.19 to 0.26 Yb |m| 0.56 to 0.66 U |m| 2.54 to 2.56
↑ z2 xz yz, ↓ none     0.0086                    0.00      Cr |m| 3.39 to 3.46 Se |m| 0.20 to 0.26 Yb |m| 0.58 to 0.65 U |m| 2.54 to 2.57
↑ z2 xz xy, ↓ none     0.0087                    0.00      Cr |m| 3.38 to 3.46 Se |m| 0.19 to 0.26 Yb |m| 0.59 to 0.67 U |m| 2.54 to 2.57
↑ yz x2-y2 xy, ↓ none  0.0119                    0.00      Cr |m| 3.38 to 3.46 Se |m| 0.18 to 0.26 Yb |m| 0.59 to 0.67 U |m| 2.54 to 2.57
↑ z2 yz xy, ↓ none     0.2219                    0.00      Cr |m| 1.43 to 3.46 Se |m| 0.09 to 0.26 Yb |m| 0.58 to 0.66 U |m| 1.99 to 2.59
↑ z2 x2-y2 xy, ↓ none  0.2528                    0.00      Cr |m| 1.12 to 3.45 Se |m| 0.04 to 0.25 Yb |m| 0.59 to 0.65 U |m| 1.98 to 2.61
↑ z2 xz x2-y2, ↓ none  0.4922                    0.00      Cr |m| 1.19 to 3.43 Se |m| 0.02 to 0.23 Yb |m| 0.58 to 0.66 U |m| 1.98 to 2.62

Occupation-matrix control in r²SCAN+U, polymorph F1, Yb with 13 electrons: 10 of 11 starts converged (its two orbital bases give 11 distinct high-spin fillings), and the lowest 10 are listed.
  
start                                                                                     above lowest (eV an ion)  gap (eV)  moments (μB)
↑ x3 y3 z3 x(y2-z2) y(z2-x2) z(x2-y2) xyz, ↓ y3 z3 x(y2-z2) y(z2-x2) z(x2-y2) xyz         0.0000                    0.00      Cr |m| 3.39 to 3.46 Se |m| 0.21 to 0.26 Yb |m| 0.59 to 0.66 U |m| 2.54 to 2.57
↑ x3 y3 z3 x(y2-z2) y(z2-x2) z(x2-y2) xyz, ↓ x3 z3 x(y2-z2) y(z2-x2) z(x2-y2) xyz         0.0092                    0.00      Cr |m| 3.39 to 3.46 Se |m| 0.20 to 0.26 Yb |m| 0.59 to 0.66 U |m| 2.54 to 2.57
↑ x3 y3 z3 x(y2-z2) y(z2-x2) z(x2-y2) xyz, ↓ x3 y3 z3 x(y2-z2) y(z2-x2) xyz               0.0142                    0.00      Cr |m| 3.39 to 3.46 Se |m| 0.20 to 0.26 Yb |m| 0.58 to 0.65 U |m| 2.54 to 2.57
↑ x3 y3 z3 x(y2-z2) y(z2-x2) z(x2-y2) xyz, ↓ x3 y3 z3 x(y2-z2) y(z2-x2) z(x2-y2)          0.0239                    0.00      Cr |m| 3.38 to 3.46 Se |m| 0.18 to 0.26 Yb |m| 0.58 to 0.67 U |m| 2.54 to 2.57
↑ x3 y3 z3 x(y2-z2) y(z2-x2) z(x2-y2) xyz, ↓ x3 y3 z3 y(z2-x2) z(x2-y2) xyz               0.0253                    0.00      Cr |m| 3.39 to 3.46 Se |m| 0.19 to 0.26 Yb |m| 0.58 to 0.67 U |m| 2.53 to 2.58
↑ x3 y3 z3 x(y2-z2) y(z2-x2) z(x2-y2) xyz, ↓ x3 y3 z3 x(y2-z2) z(x2-y2) xyz               0.0320                    0.00      Cr |m| 3.38 to 3.46 Se |m| 0.18 to 0.26 Yb |m| 0.58 to 0.67 U |m| 2.54 to 2.57
↑ z3 xz2 yz2 z(x2-y2) xyz x(x2-3y2) y(3x2-y2), ↓ z3 xz2 z(x2-y2) xyz x(x2-3y2) y(3x2-y2)  0.0320                    0.00      Cr |m| 3.38 to 3.46 Se |m| 0.18 to 0.26 Yb |m| 0.58 to 0.67 U |m| 2.54 to 2.57
↑ z3 xz2 yz2 z(x2-y2) xyz x(x2-3y2) y(3x2-y2), ↓ z3 yz2 z(x2-y2) xyz x(x2-3y2) y(3x2-y2)  0.0320                    0.00      Cr |m| 3.38 to 3.46 Se |m| 0.18 to 0.26 Yb |m| 0.58 to 0.67 U |m| 2.54 to 2.57
↑ x3 y3 z3 x(y2-z2) y(z2-x2) z(x2-y2) xyz, ↓ x3 y3 x(y2-z2) y(z2-x2) z(x2-y2) xyz         0.0320                    0.00      Cr |m| 3.38 to 3.46 Se |m| 0.18 to 0.26 Yb |m| 0.58 to 0.67 U |m| 2.54 to 2.57
↑ z3 xz2 yz2 z(x2-y2) xyz x(x2-3y2) y(3x2-y2), ↓ z3 xz2 yz2 z(x2-y2) xyz y(3x2-y2)        0.0320                    0.00      Cr |m| 3.38 to 3.46 Se |m| 0.18 to 0.26 Yb |m| 0.58 to 0.67 U |m| 2.54 to 2.57

Occupation-matrix control in r²SCAN+U, polymorph F1, U with 3 electrons: 63 of 63 starts converged (its two orbital bases give 63 distinct high-spin fillings), and the lowest 10 are listed
start                            above lowest (eV an ion)  gap (eV)  moments (μB)
↑ xz2 yz2 x(x2-3y2), ↓ none      0.0000                    0.00      Cr |m| 3.39 to 3.46 Se |m| 0.21 to 0.26 Yb |m| 0.57 to 0.66 U |m| 2.54 to 2.57
↑ xz2 xyz y(3x2-y2), ↓ none      0.0000                    0.00      Cr |m| 3.39 to 3.46 Se |m| 0.21 to 0.26 Yb |m| 0.57 to 0.66 U |m| 2.54 to 2.57
↑ y3 y(z2-x2) xyz, ↓ none        0.0008                    0.00      Cr |m| 3.38 to 3.46 Se |m| 0.18 to 0.23 Yb |m| 0.53 to 0.63 U |m| 1.99 to 2.59
↑ z3 x(y2-z2) xyz, ↓ none        0.0091                    0.00      Cr |m| 3.39 to 3.46 Se |m| 0.21 to 0.26 Yb |m| 0.59 to 0.66 U |m| 2.54 to 2.57
↑ z3 z(x2-y2) y(3x2-y2), ↓ none  0.0091                    0.00      Cr |m| 3.39 to 3.46 Se |m| 0.21 to 0.26 Yb |m| 0.59 to 0.66 U |m| 2.54 to 2.57
↑ x3 y3 xyz, ↓ none              0.0091                    0.00      Cr |m| 3.39 to 3.46 Se |m| 0.21 to 0.26 Yb |m| 0.59 to 0.66 U |m| 2.54 to 2.57
↑ yz2 xyz x(x2-3y2), ↓ none      0.0091                    0.00      Cr |m| 3.39 to 3.46 Se |m| 0.21 to 0.26 Yb |m| 0.59 to 0.66 U |m| 2.54 to 2.57
↑ x3 y(z2-x2) xyz, ↓ none        0.0091                    0.00      Cr |m| 3.39 to 3.46 Se |m| 0.21 to 0.26 Yb |m| 0.59 to 0.66 U |m| 2.54 to 2.57
↑ x3 z(x2-y2) xyz, ↓ none        0.0094                    0.00      Cr |m| 3.39 to 3.45 Se |m| 0.19 to 0.24 Yb |m| 0.57 to 0.65 U |m| 2.02 to 2.58
↑ z3 z(x2-y2) x(x2-3y2), ↓ none  0.0106                    0.00      Cr |m| 3.39 to 3.46 Se |m| 0.20 to 0.26 Yb |m| 0.60 to 0.66 U |m| 2.53 to 2.57

The routes to the ground state at that U, polymorph F1. Each is named for its start, which the run is free to leave. The fillings tried have the nominal charge's count of electrons, or one within an electron of it. Where none of them beat the state that the search began with, an element's lowest filling is that state's
route                          E (eV)         gap (eV)  moments (μB)
lowest of all                  -405277.215    0.0       Cr |m| 3.39 to 3.46 Se |m| 0.21 to 0.26 Yb -0.63,-0.66,-0.65,-0.64,-0.65,-0.57 U +2.54,+2.55,+2.54,+2.55,+2.55,+2.57
each element's lowest filling  -405277.16063  0.0       Cr |m| 3.39 to 3.46 Se |m| 0.21 to 0.26 Yb -0.63,-0.66,-0.65,-0.64,-0.65,+0.59 U +2.54,+2.55,+2.54,+2.55,+2.55,+2.57
Our code's search              -405277.21059  0.0       Cr |m| 3.38 to 3.46 Se |m| 0.18 to 0.23 Yb -0.60,-0.60,-0.61,-0.59,-0.63,-0.53 U +2.02,+2.56,+2.56,+1.99,+2.58,+2.59
U-ramping                      not converged            none

Unlike fillings after relaxation of the cell and atoms in r²SCAN+U+D4, polymorph F1. The spin orders are calculated on filling 1
state      atoms  volume (Å³ an atom)  space group  E (eV)         gap (eV)  moments (μB)
filling 1  60     23.053               P1           -405288.03121  0.0       Cr |m| 3.46 to 3.53 Se |m| 0.21 to 0.29 Yb -0.65,-0.67,-0.63,+0.63,+0.66,+0.60 U +2.64,+2.66,+2.67,+2.66,+2.67,+2.68
filling 2  60     23.008               P1           -405287.98178  0.0       Cr |m| 3.44 to 3.53 Se |m| 0.19 to 0.28 Yb -0.64,+0.63,+0.62,-0.58,+0.62,+0.56 U +2.02,+2.65,+2.66,+2.67,+2.69,+2.70
filling 3  60     22.815               P1           -405277.15344  0.0       Cr |m| 1.42 to 3.51 Se |m| 0.08 to 0.25 Yb +0.65,-0.64,-0.61,-0.60,-0.63,-0.53 U +2.68,+2.68,+2.69,+1.99,+2.00,+2.69

The primitive cell to which the supercells and wavevectors below refer, and its spins, polymorph F1
a =   7.2999   0.0053  -0.0020  (Å; length 7.300)
b =   0.0076   9.5785   0.0023  (Å; length 9.579)
c =   0.0444   0.0111  19.7818  (Å; length 19.782)
element  fractional position   moment (μB)
Cr       0.5028 0.7467 0.0849  +3.52
Cr       0.0065 0.2514 0.2552  +3.51
Cr       0.0079 0.7553 0.2525  +3.49
Cr       0.5033 0.2476 0.0851  +3.53
Cr       0.5009 0.7463 0.7456  +3.51
Cr       0.0013 0.2496 0.9148  +3.49
Cr       0.0007 0.7470 0.9146  +3.50
Cr       0.5017 0.2491 0.7467  +3.50
Cr       0.4980 0.7521 0.4158  +3.47
Cr       0.9936 0.2537 0.5824  +3.46
Cr       0.9957 0.7531 0.5796  +3.47
Cr       0.4975 0.2494 0.4199  +3.46
Yb       0.3967 0.0185 0.2684  -0.65
Yb       0.1089 0.4833 0.4379  -0.67
Yb       0.8867 0.9863 0.4012  -0.63
Yb       0.3827 0.0079 0.5957  +0.63
Yb       0.6063 0.5181 0.5628  +0.66
Yb       0.6105 0.4988 0.8992  +0.60
U        0.8866 0.9954 0.7313  +2.64
U        0.1159 0.4953 0.0961  +2.66
U        0.8896 0.9982 0.0697  +2.67
U        0.6192 0.5011 0.2390  +2.67
U        0.1140 0.4974 0.7643  +2.67
U        0.3910 0.9978 0.9326  +2.68

Collinear spin orders in r²SCAN+U, polymorph F1, with the occupation matrices held (which in tests changed such energies by up to about a third): the lowest 14 of 34, each against parallel spins in its own supercell (rows of the matrix on the primitive cell)
supercell    spins                     above parallel (meV a primitive cell)  gap (eV)
100/010/001  uuuuuuuuuuuudddddduuuuuu  -201.506                               0.00
100/010/001  uuuuuuuuuuuudddudduuuuuu  -181.598                               0.00
100/010/001  ddddddddddduuudududddddd  61.652                                 0.00
100/010/001  uuuudduddududdddudduuudu  530.325                                0.00
100/010/001  uuuudduuuuuudduduududuud  669.276                                0.00
100/010/001  duuuuuduuuuuddddddduuddu  706.147                                0.00
100/010/001  uduudddddddduuuuuuuuuudu  751.099                                0.00
100/010/001  duddduddduddduduuuddduuu  821.740                                0.00
100/010/001  udududuuudduuududuudduuu  848.838                                0.00
100/010/001  udududududuudduuuudduduu  851.713                                0.00
100/010/001  dddduudduuuudduuddududdd  866.882                                0.00
100/010/001  udduuddudddduduuduuuuddd  876.165                                0.00
100/010/001  duuddddduududdduduuduuuu  883.502                                0.00
100/010/001  uduudduuddduuuududuuuuuu  884.210                                0.00

The order that is called the lowest from here on, polymorph F1
uuuuuuuuuuuudddddduuuuuu in 100/010/001

Heisenberg fit, E = −Σ J s·s′ over pairs of unit spins within 7.0 Å, polymorph F1: 34 orders, rms energy 907.032 meV, rms miss of an order that is left out 43.505 meV
pair   distance (Å)  pairs a cell  J (meV)         error (meV)
Cr–Cr  4.75–4.95     31            8.301           0.565
Cr–Cr  4.95–4.99     5             19.052          2.182
Cr–Cr  6.46–6.63     8             5.753           1.460
Cr–Cr  6.68–6.88     33            3.146           0.615
Cr–Cr  6.89–6.96     19            0.989           0.825
Cr–U   3.69–3.89     14            18.494          2.131
Cr–U   3.90–4.05     10            8.210           1.406
Cr–U   4.33–4.49     12            10.389          1.510
Cr–U   5.07–5.12     12            not determined
Cr–Yb  3.62–3.81     15            -2.173          1.798
Cr–Yb  3.86–3.98     9             -1.156          1.472
Cr–Yb  4.25–4.44     7             -0.334          1.717
Cr–Yb  4.46–4.56     5             -5.087          2.055
Cr–Yb  4.99–5.17     12            -2.082          1.776
U–U    4.54–4.64     4             not determined
U–U    5.07–5.13     4             not determined
U–U    5.37–5.43     2             not determined
U–U    6.10–6.19     6             not determined
U–U    6.56–6.69     2             not determined
U–Yb   4.50–4.56     4             not determined
U–Yb   4.94–5.10     3             not determined
U–Yb   5.25–5.42     8             not determined
U–Yb   5.45–5.45     1             not determined
U–Yb   5.98–6.14     5             not determined
U–Yb   6.19–6.35     6             not determined
U–Yb   6.40–6.56     5             not determined
U–Yb   6.64–6.76     4             not determined
Yb–Yb  4.41–4.56     4             not determined
Yb–Yb  5.01–5.19     4             not determined
Yb–Yb  5.29–5.32     2             not determined
Yb–Yb  5.87–5.95     3             not determined
Yb–Yb  6.25–6.35     2             not determined
Yb–Yb  6.48–6.66     3             not determined

Classical Monte Carlo on the fitted couplings, without anisotropy, polymorph F1. Those that aren't determined keep the damped fit's own values. The order parameter m is the root of the spins' share in their strongest wavevector, and the other columns are the largest cell's. χ is from the net moment's mean square with nothing subtracted, so in a cell with a net moment it grows with the cell
T (K)  m, 384 spins  m, 1152 spins  m, 2304 spins  C (k_B a spin)  χ (μB/T a spin)  net moment / saturation  wavevector
110    0.811         0.800          0.794          0.86            19.8             0.800                    0 0 0
146    0.765         0.751          0.744          1.13            13.6             0.764                    0 0 0
181    0.723         0.704          0.697          1.11            9.9              0.724                    0 0 0
240    0.642         0.617          0.606          0.94            5.76             0.636                    0 0 0
300    0.542         0.500          0.487          1.35            2.97             0.511                    0 0 0
394    0.375         0.241          0.181          0.57            0.0898           0.095                    0.125 0 0
522    0.375         0.229          0.166          0.14            0.015            0.044                    0.125 0 0.5
646    0.376         0.227          0.164          0.09            0.00809          0.036                    0.125 0.167 0

Peaks in that Monte Carlo, polymorph F1
spins  peak of m's variance (K)  maximum of smoothed C (K)  its height (k_B a spin)
384    337.67                    342                        1.25
1152   347.85                    342                        1.30
2304   354.65                    342                        1.52
peak of m's variance for 8 sets of couplings drawn from the fit's errors, each cooled through half as many temperatures, 384 spins (K): 330.98, 338.17, 334.83, 348.44, 345.21, 337.74, 328.35, 331.5
their standard deviation (K): 7.03
m at the lowest temperature (2 K), from the smallest cell to the largest: 0.996, 0.996, 0.996
the largest cell's strongest wavevector at the 56 temperatures below the peak: 0 0 0 at 56
its highest m there: 0.996

The lowest order after its own relaxation in r²SCAN+U+D4, polymorph F1
state         atoms  volume (Å³ an atom)  space group  E (eV)         gap (eV)  moments (μB)
lowest order  60     23.064               P1           -405288.15593  0.0       Cr |m| 3.46 to 3.53 Se |m| 0.23 to 0.29 Yb -0.65,-0.67,-0.63,-0.62,-0.65,-0.57 U +2.63,+2.66,+2.66,+2.66,+2.67,+2.67

The calculations on polymorph F1 stopped here
The hybrid's relaxation didn't end.

Starting structure, polymorph S135, as r²SCAN+rVV10 relaxed it
atoms  volume (Å³ an atom)
10     22.605

Our DFT code, linear response in r²SCAN+U, polymorph S135, in a first state, with U in = Cr 4.0 eV, U 4.0 eV, Yb 4.0 eV, cell repeated 2×1×1
Crystal: 20 atoms, lattice volume = 452.097 Å³
The response gave no U.

Mean energy of the shell's filled levels (eV), polymorph S135, and the U at which r²SCAN+U meets HSE06: U in + (HSE06 − at U in) / (at U in + 1 − at U in)
element  measured from                       HSE06  at U in  at U in + 1  U (eV)
Cr       the mean of the filled Se p levels  -0.38  -0.996   -1.312       2.05
U        the mean of the filled Se p levels  0.998  1.289    0.961        4.89
Yb       the mean of the filled Se p levels  2.928  0.415    -0.088       none

Our DFT code, linear response in r²SCAN+U, polymorph S135, in the lowest state of an earlier search, with U in = Cr 2.05 eV, U 4.89 eV, Yb 4.0 eV, cell repeated 2×1×1
Crystal: 20 atoms, lattice volume = 452.097 Å³
Cr (atom 0 and its equivalents): n₀ = 4.6894, χ₀ = -0.3935 eV⁻¹, χ = -0.1536 eV⁻¹, U = 3.967 eV
Cr (atom 1 and its equivalents): n₀ = 4.6882, χ₀ = -0.3914 eV⁻¹, χ = -0.1531 eV⁻¹, U = 3.974 eV
Yb (atom 8 and its equivalents): n₀ = 13.4855, χ₀ = -1.8532 eV⁻¹, χ = -0.1683 eV⁻¹, U = 5.249 eV
U (atom 9 and its equivalents): n₀ = 3.0683, χ₀ = -0.1789 eV⁻¹, χ = -0.0959 eV⁻¹, U = 4.517 eV

Our DFT code, linear response in r²SCAN+U, polymorph S135, in the lowest state of the search below, with U in = Cr 3.97 eV, U 4.52 eV, Yb 5.25 eV, cell repeated 2×1×1
Crystal: 20 atoms, lattice volume = 452.097 Å³
Cr (atom 0 and its equivalents): n₀ = 4.6726, χ₀ = -0.3372 eV⁻¹, χ = -0.1420 eV⁻¹, U = 4.075 eV
Cr (atom 1 and its equivalents): n₀ = 4.6681, χ₀ = -0.3364 eV⁻¹, χ = -0.1419 eV⁻¹, U = 4.073 eV
Yb (atom 8 and its equivalents): n₀ = 13.4949, χ₀ = -1.8544 eV⁻¹, χ = -0.1665 eV⁻¹, U = 5.296 eV
U (atom 9 and its equivalents): n₀ = 3.0558, χ₀ = -0.2378 eV⁻¹, χ = -0.1112 eV⁻¹, U = 4.483 eV



Occupation-matrix control in r²SCAN+U, polymorph S135, Cr with 3 electrons: 12 of 12 starts converged (the shell has 10 high-spin fillings), and the lowest 10 are listed
start                  above lowest (eV an ion)  gap (eV)  moments (μB)
↑ xz x2-y2 xy, ↓ none  0.0000                    0.00      Cr +3.33,+3.33 Se |m| 0.15 to 0.31 Yb -0.41 U +2.63
↑ xz xy, ↓ xy          0.0100                    0.00      Cr +3.33,+3.33 Se |m| 0.12 to 0.30 Yb +0.34 U +2.63
↑ yz xy, ↓ xy          0.0116                    0.00      Cr +3.33,+3.33 Se |m| 0.12 to 0.29 Yb +0.41 U +2.64
↑ xz yz xy, ↓ none     0.0138                    0.00      Cr +3.33,+3.33 Se |m| 0.10 to 0.30 Yb +0.47 U +2.65
↑ z2 xz yz, ↓ none     0.0138                    0.00      Cr +3.33,+3.33 Se |m| 0.10 to 0.30 Yb +0.48 U +2.65
↑ yz x2-y2 xy, ↓ none  0.0138                    0.00      Cr +3.33,+3.33 Se |m| 0.10 to 0.30 Yb +0.48 U +2.65
↑ xz yz x2-y2, ↓ none  0.0138                    0.00      Cr +3.33,+3.33 Se |m| 0.10 to 0.30 Yb +0.48 U +2.65
↑ z2 x2-y2 xy, ↓ none  0.0138                    0.00      Cr +3.33,+3.34 Se |m| 0.10 to 0.30 Yb +0.48 U +2.65
↑ z2 xz x2-y2, ↓ none  0.0138                    0.00      Cr +3.33,+3.33 Se |m| 0.10 to 0.30 Yb +0.48 U +2.65
↑ z2 yz x2-y2, ↓ none  0.0138                    0.00      Cr +3.33,+3.33 Se |m| 0.10 to 0.30 Yb +0.48 U +2.65

Occupation-matrix control in r²SCAN+U, polymorph S135, Yb with 13 electrons: 11 of 11 starts converged (its two orbital bases give 11 distinct high-spin fillings), and the lowest 10 are listed.
  
start                                                                                     above lowest (eV an ion)  gap (eV)  moments (μB)
↑ z3 xz2 yz2 z(x2-y2) xyz x(x2-3y2) y(3x2-y2), ↓ z3 xz2 z(x2-y2) xyz x(x2-3y2) y(3x2-y2)  0.0000                    0.00      Cr +3.33,+3.33 Se |m| 0.16 to 0.31 Yb -0.41 U +2.63
↑ x3 y3 z3 x(y2-z2) y(z2-x2) z(x2-y2) xyz, ↓ x3 y3 z3 x(y2-z2) y(z2-x2) xyz               0.0000                    0.00      Cr +3.33,+3.33 Se |m| 0.15 to 0.31 Yb -0.41 U +2.63
↑ x3 y3 z3 x(y2-z2) y(z2-x2) z(x2-y2) xyz, ↓ x3 y3 z3 x(y2-z2) y(z2-x2) z(x2-y2)          0.0000                    0.00      Cr +3.33,+3.33 Se |m| 0.15 to 0.31 Yb -0.41 U +2.63
↑ x3 y3 z3 x(y2-z2) y(z2-x2) z(x2-y2) xyz, ↓ x3 y3 z3 x(y2-z2) z(x2-y2) xyz               0.0000                    0.00      Cr +3.33,+3.33 Se |m| 0.15 to 0.31 Yb -0.41 U +2.63
↑ x3 y3 z3 x(y2-z2) y(z2-x2) z(x2-y2) xyz, ↓ x3 y3 z3 y(z2-x2) z(x2-y2) xyz               0.0000                    0.00      Cr +3.33,+3.33 Se |m| 0.15 to 0.31 Yb -0.41 U +2.63
↑ x3 y3 z3 x(y2-z2) y(z2-x2) z(x2-y2) xyz, ↓ y3 z3 x(y2-z2) y(z2-x2) z(x2-y2) xyz         0.0232                    0.00      Cr +3.33,+3.33 Se |m| 0.12 to 0.29 Yb +0.40 U +2.64
↑ x3 y3 z3 x(y2-z2) y(z2-x2) z(x2-y2) xyz, ↓ x3 z3 x(y2-z2) y(z2-x2) z(x2-y2) xyz         0.0233                    0.00      Cr +3.33,+3.33 Se |m| 0.12 to 0.29 Yb +0.41 U +2.64
↑ z3 xz2 yz2 z(x2-y2) xyz x(x2-3y2) y(3x2-y2), ↓ z3 xz2 yz2 z(x2-y2) xyz x(x2-3y2)        0.0233                    0.00      Cr +3.33,+3.33 Se |m| 0.12 to 0.29 Yb +0.41 U +2.64
↑ z3 xz2 yz2 z(x2-y2) xyz x(x2-3y2) y(3x2-y2), ↓ z3 yz2 z(x2-y2) xyz x(x2-3y2) y(3x2-y2)  0.0233                    0.00      Cr +3.33,+3.33 Se |m| 0.12 to 0.29 Yb +0.41 U +2.64
↑ x3 y3 z3 x(y2-z2) y(z2-x2) z(x2-y2) xyz, ↓ x3 y3 x(y2-z2) y(z2-x2) z(x2-y2) xyz         0.0233                    0.00      Cr +3.33,+3.33 Se |m| 0.12 to 0.29 Yb +0.41 U +2.64

Occupation-matrix control in r²SCAN+U, polymorph S135, U with 3 electrons: 63 of 63 starts converged (its two orbital bases give 63 distinct high-spin fillings), and the lowest 10 are listed
start                            above lowest (eV an ion)  gap (eV)  moments (μB)
↑ z3 x(y2-z2) z(x2-y2), ↓ none   0.0000                    0.00      Cr +3.33,+3.33 Se |m| 0.15 to 0.31 Yb -0.41 U +2.63
↑ x3 x(y2-z2) y(z2-x2), ↓ none   0.0000                    0.00      Cr +3.33,+3.33 Se |m| 0.16 to 0.31 Yb -0.41 U +2.63
↑ yz2 xyz x(x2-3y2), ↓ none      0.0000                    0.00      Cr +3.33,+3.33 Se |m| 0.16 to 0.31 Yb -0.41 U +2.63
↑ z3 z(x2-y2) x(x2-3y2), ↓ none  0.0000                    0.00      Cr +3.33,+3.33 Se |m| 0.15 to 0.31 Yb -0.41 U +2.63
↑ x3 z3 y(z2-x2), ↓ none         0.0000                    0.00      Cr +3.33,+3.33 Se |m| 0.15 to 0.31 Yb -0.41 U +2.63
↑ x3 z3 xyz, ↓ none              0.0000                    0.00      Cr +3.33,+3.33 Se |m| 0.15 to 0.31 Yb -0.41 U +2.63
↑ x3 z3 z(x2-y2), ↓ none         0.0000                    0.00      Cr +3.33,+3.33 Se |m| 0.16 to 0.31 Yb -0.41 U +2.63
↑ x3 y3 x(y2-z2), ↓ none         0.0000                    0.00      Cr +3.33,+3.33 Se |m| 0.15 to 0.31 Yb -0.41 U +2.63
↑ x3 y3 z3, ↓ none               0.0000                    0.00      Cr +3.33,+3.33 Se |m| 0.16 to 0.31 Yb -0.41 U +2.63
↑ z3 y(z2-x2) z(x2-y2), ↓ none   0.0027                    0.00      Cr +3.33,+3.33 Se |m| 0.15 to 0.31 Yb -0.42 U +2.64

U-ramping in r²SCAN+U, polymorph S135
share of U  E (eV)        gap (eV)
0           -67552.08653  0.028
0.1         -67551.37303  0.017
0.2         -67550.68635  0.0
0.4         -67549.37925  0.0
0.6         -67548.14967  0.0
0.8         -67547.0094   0.0
1           -67545.95241  0.0

The routes to the ground state at that U, polymorph S135. Each is named for its start, which the run is free to leave. The fillings tried have the nominal charge's count of electrons, or one within an electron of it. Where none of them beat the state that the search began with, an element's lowest filling is that state's
route                          E (eV)        gap (eV)  moments (μB)
lowest of all                  -67545.95288  0.0       Cr +3.33,+3.33 Se -0.18,-0.16,-0.20,-0.18,-0.31,-0.30 Yb -0.41 U +2.63
each element's lowest filling  -67545.92558  0.0       Cr +3.33,+3.33 Se -0.15,-0.10,-0.19,-0.16,-0.30,-0.29 Yb +0.48 U +2.65
Our code's search              -67545.94628  0.0       Cr +3.33,+3.33 Se -0.19,-0.15,-0.20,-0.18,-0.31,-0.31 Yb -0.36 U +2.62
U-ramping                      -67545.95241  0.0       Cr +3.33,+3.33 Se -0.18,-0.15,-0.20,-0.18,-0.31,-0.30 Yb -0.41 U +2.63

Unlike fillings after relaxation of the cell and atoms in r²SCAN+U+D4, polymorph S135. The spin orders are calculated on filling 2
state      atoms  volume (Å³ an atom)  space group  E (eV)        gap (eV)  moments (μB)
filling 1  10     23.786               P1           -67547.70032  0.0       Cr +3.42,+3.42 Se -0.20,-0.18,-0.22,-0.19,-0.34,-0.34 Yb -0.46 U +2.71
filling 2  10     23.518               Cm           -67547.55482  0.14      Cr +3.44,+3.42 Se -0.14,-0.14,-0.17,-0.19,-0.32,-0.33 Yb -0.05 U +2.00

The same in HSE06+D4, polymorph S135
state      E (eV)        gap (eV)  moments (μB)
filling 1  -67476.64011  0.553     Cr +3.12,+3.11 Se -0.10,-0.10,-0.11,-0.12,-0.18,-0.20 Yb -0.05 U +2.07
filling 2  -67476.93179  0.675     Cr +3.13,+3.12 Se -0.10,-0.09,-0.11,-0.12,-0.19,-0.20 Yb -0.03 U +2.00

The primitive cell to which the supercells and wavevectors below refer, and its spins, polymorph S135
a =   0.0013  -3.8762  -0.0004  (Å; length 3.876)
b =  -7.1924   1.9405  -0.0578  (Å; length 7.450)
c =   0.2434  -0.0009  -8.4346  (Å; length 8.438)
element  fractional position   moment (μB)
Cr       0.8127 0.6273 0.3518  +3.44
Cr       0.1910 0.3846 0.6412  +3.42
U        0.6082 0.2186 0.0906  +2.00
The search's lowest state had opposed moments. At least one of them, on Yb, is too small in this relaxed state to count among these spins, so every order below may lie above a state that keeps it.

Collinear spin orders in r²SCAN+U, polymorph S135: the lowest 14 of 28, each against parallel spins in its own supercell (rows of the matrix on the primitive cell)
supercell    spins      above parallel (meV a primitive cell)  gap (eV)
100/010/002  uudddu     -35.403                                0.45
100/011/002  uudddu     -27.914                                0.36
100/010/002  uuuddd     -17.546                                0.43
100/011/002  uuuddd     -8.998                                 0.35
100/020/001  uuuddd     -8.147                                 0.27
100/020/001  uudddu     -5.442                                 0.31
101/010/002  uuuuud     4.258                                  0.18
100/010/001  uud        5.329                                  0.20
120/030/001  uuududddd  72.474                                 0.47
100/010/001  udd        73.580                                 0.49
120/030/001  uudduuddu  76.121                                 0.48
101/010/002  uduudd     87.579                                 0.45
100/020/001  uddduu     91.657                                 0.45
101/010/002  uuudud     95.589                                 0.32

The order that is called the lowest from here on, polymorph S135
uudddu in 100/010/002

Heisenberg fit, E = −Σ J s·s′ over pairs of unit spins within 7.0 Å, polymorph S135: 28 orders, rms energy 98.916 meV, rms miss of an order that is left out 9.162 meV
pair   distance (Å)  pairs a cell  J (meV)         error (meV)
Cr–Cr  3.60–3.60     2             32.668          1.218
Cr–Cr  3.88–3.88     2             23.345          0.703
Cr–Cr  5.92–5.92     1             -0.811          1.158
Cr–Cr  6.50–6.51     2             -4.763          0.669
Cr–Cr  6.56–6.56     2             -4.449          1.105
Cr–U   3.64–3.64     1             -2.396          1.260
Cr–U   4.44–4.45     2             2.656           0.684
Cr–U   5.15–5.15     2             -0.249          0.625
Cr–U   5.20–5.21     2             -0.262          0.614
Cr–U   5.31–5.32     2             -0.869          0.604
Cr–U   6.95–6.95     1             not determined
U–U    3.88–3.88     1             not determined

Our DFT code, HSE06, polymorph S135, the lowest order, run in supercell 100/010/002
Crystal: 20 atoms, lattice volume = 470.359 Å³
Magnetization: 0.0000 μB (162.0000 up, 162.0000 down)
Absolute magnetization: 20.3468 μB (∫|ρ↑−ρ↓|, with the PAW one-centre terms)
E sigma→0 (E₀):  -134945.984994 eV

Our DFT code, HSE06, polymorph S135, a rival (uuuddd in 100/010/002), run in supercell 100/010/002
Crystal: 20 atoms, lattice volume = 470.359 Å³
Magnetization: 0.0000 μB (162.0000 up, 162.0000 down)
Absolute magnetization: 20.2552 μB (∫|ρ↑−ρ↓|, with the PAW one-centre terms)
E sigma→0 (E₀):  -134945.938463 eV

That rival above the lowest order, polymorph S135. It is the closest among the orders that fit one supercell with the lowest, kept their moments before the hybrid and differ from it in the fitted pairs' alignments. The hybrid's difference is rounded to a hundredth of a meV
functional  meV a primitive cell
r²SCAN+U    17.857
HSE06       23.270
other orders that lie below that rival in r²SCAN+U and weren't run in HSE06: 1, the nearest within 7.489 meV of the lowest

Classical Monte Carlo on the fitted couplings, without anisotropy, polymorph S135. Those that aren't determined keep the damped fit's own values. The order parameter m is the root of the spins' share in their strongest wavevector, and the other columns are the largest cell's. χ is from the net moment's mean square with nothing subtracted, so in a cell with a net moment it grows with the cell
T (K)  m, 384 spins  m, 1296 spins  m, 4320 spins  C (k_B a spin)  χ (μB/T a spin)  net moment / saturation  wavevector
37.9   0.761         0.790          0.787          1.17            0.0174           0.008                    0 0.5 0.5
50     0.742         0.735          0.759          1.06            0.0186           0.010                    0 0.5 0.5
62.2   0.705         0.716          0.710          0.88            0.0171           0.010                    0 0.5 0.5
77     0.619         0.642          0.629          0.86            0.0171           0.012                    0 0.5 0.5
102    0.572         0.561          0.605          0.98            0.0174           0.013                    0 0.5 0.5
135    0.502         0.461          0.465          0.96            0.0166           0.015                    0 0.5 0.5
167    0.450         0.378          0.350          1.00            0.0201           0.018                    0 0.5 0.5
222    0.344         0.222          0.138          0.74            0.0187           0.020                    0 0.4 0.5
295    0.245         0.150          0.091          0.55            0.0163           0.022                    0 0.3 0.5

Peaks in that Monte Carlo, polymorph S135
spins  peak of m's variance (K)  maximum of smoothed C (K)  its height (k_B a spin)
384    57.85                     17.4                       1.15
1296   152.77                    5                          1.29
4320   118.91                    16.2                       1.13
peak of m's variance for 8 sets of couplings drawn from the fit's errors, each cooled through half as many temperatures, 384 spins (K): 169.31, 59.25, 25.02, 91.86, 62.64, 100.43, 188.02, 184.28
their standard deviation (K): 62.77
m at the lowest temperature (2 K), from the smallest cell to the largest: 0.985, 0.988, 0.986
the largest cell's strongest wavevector at the 41 temperatures below the peak: 0 0.5 0.5 at 41
its highest m there: 0.986
